# The study of self-trapping for S1: ZrBClO3

Its other runs
| Program | Run | Functional | Cutoff or basis | Atoms | k-mesh | Energy (eV) | Levels round the gap (eV) |
| --- | --- | --- | --- | --- | --- | --- | --- |
| VASP | supercell | pbesol | 420 eV | 48 | one point | −399.40312 | 1.258 1.422 5.373 5.478 |
| VASP | supercell | r2scan+rvv10 | 420 eV | 48 | one point | −563.95045 | 0.976 1.135 5.570 5.679 |
| VASP | neutral supercell distorted for a carrier | pbesol | 420 eV | 48 | one point | −399.00029 | 1.354 1.944 5.316 5.418 |
| VASP | neutral supercell distorted for a carrier | pbesol | 420 eV | 48 | one point | −398.97748 | 1.448 1.953 5.319 5.396 |
| VASP | neutral supercell distorted for a carrier | pbesol | 420 eV | 48 | one point | −398.44208 | 1.887 2.555 5.287 5.383 |
| VASP | neutral supercell distorted for a carrier | pbesol | 420 eV | 48 | one point | −399.00734 | 1.365 1.940 5.314 5.419 |
| VASP | neutral supercell distorted for a carrier | pbesol | 420 eV | 48 | one point | −398.43038 | 1.854 2.529 5.273 5.403 |
| VASP | neutral supercell distorted for a carrier | pbesol | 420 eV | 48 | one point | −397.98889 | 2.057 2.640 5.336 5.452 |
| VASP | neutral supercell distorted for a carrier | r2scan+rvv10 | 420 eV | 48 | one point | −562.93530 | 1.714 2.388 5.477 5.581 |
| VASP | neutral supercell distorted for a carrier | r2scan+rvv10 | 420 eV | 48 | one point | −563.52224 | 1.107 1.699 5.510 5.623 |
| VASP | supercell | pbesol | 420 eV | 48 | one point | −399.39821 | 1.254 1.422 5.364 5.466 |
| VASP | supercell | pbesol | 420 eV | 48 | one point | −399.39805 | 1.252 1.423 5.367 5.473 |
| VASP | neutral supercell distorted for a carrier | pbesol | 420 eV | 48 | one point | −398.85654 | 1.653 1.699 5.281 5.402 |
| VASP | neutral supercell distorted for a carrier | r2scan+rvv10 | 420 eV | 48 | one point | −563.35990 | 1.442 1.472 5.469 5.592 |
